# A search for the easiest hydrolysis for S1: Ta3Al5Te12N2

Its self-consistent runs, the preliminary ones and those for corrections included. Energies and band edges depend on the cutoff and k-points, and different programs and functionals share no zero
| Program | Functional | Cutoff (eV) | Cell | Å³/atom | k-points | Energy (eV) | Pressure (GPa) | Largest force (eV/Å) |
| --- | --- | --- | --- | --- | --- | --- | --- | --- |
| VASP | r2scan+rvv10 (spin) | 500 | Al2N2 | 10.408 | 21 | −38.05245 |  | 0.0016 |
| VASP | r2scan+rvv10 | 600 | Al2N2 | 10.348 | 15 | −38.04971 | 0.057 | 0.0006 |
| VASP | r2scan+rvv10 | 600 | Al2N2 | 10.348 | 56 | −38.05494 | 0.065 | 0.0033 |
| VASP | r2scan+rvv10 (spin) | 500 | Al16Te24 | 34.931 | 3 | −733.38029 |  | 0.0715 |
| VASP | r2scan+rvv10 | 600 | Al16Te24 | 33.431 | 3 | −733.45529 | 0.019 | 0.0060 |
| VASP | r2scan+rvv10 | 600 | Al16Te24 | 33.431 | 8 | −733.56705 | 0.002 | 0.0239 |
| VASP | r2scan+rvv10 (spin) | 500 | Ta4Te12 | 29.323 | 6 | −511.01486 |  | 0.3734 |
| VASP | r2scan+rvv10 | 600 | Ta4Te12 | 27.647 | 6 | −511.23868 | −0.017 | 0.0194 |
| VASP | r2scan+rvv10 | 600 | Ta4Te12 | 27.647 | 26 | −511.19658 | 0.136 | 0.0947 |
| VASP | r2scan+rvv10 (spin) | 500 | Ta4Te12 | 27.647 | 20 | −511.16764 |  | 0.1150 |
| VASP | r2scan+rvv10 | 500 | Ta4Te12 | 27.647 | 20 | −511.16764 |  | 0.1148 |
| VASP | r2scan+rvv10 | 600 | Ta4Te12 | 27.647 | 35 | −511.19339 | 0.135 | 0.0945 |
| VASP | r2scan+rvv10 (spin) | 500 | Ta3Te6 | 28.478 | 9 | −307.29369 |  | 0.1103 |
| VASP | r2scan+rvv10 (spin) | 600 | Ta3Te6 | 26.796 | 13 | −307.39054 | 0.010 | 0.0181 |
| VASP | r2scan+rvv10 (spin) | 600 | Ta3Te6 | 26.796 | 13 | −307.39055 | 0.007 | 0.0176 |
| VASP | r2scan+rvv10 (spin) | 500 | Ta3Te6 | 26.796 | 35 | −307.34752 |  | 0.1143 |
| VASP | r2scan+rvv10 | 500 | Ta3Te6 | 26.796 | 35 | −307.34752 |  | 0.1135 |
| VASP | r2scan+rvv10 | 600 | Ta3Te6 | 26.796 | 64 | −307.36762 | 0.099 | 0.1019 |
| VASP | r2scan+rvv10 | 600 | Ta3Te6 | 26.804 | 64 | −307.37714 | −0.033 | 0.0131 |
| VASP | r2scan+rvv10 | 600 | O1H2 | 650.000 | 1 | −15.06425 | −0.002 | 0.0013 |
| VASP | r2scan+rvv10 | 600 | O1H2 | 650.000 | 1 | −15.06426 | −0.002 | 0.0012 |
| VASP | r2scan+rvv10 | 600 | N1H3 | 487.500 | 1 | −20.19734 | −0.005 | 0.0048 |
| VASP | r2scan+rvv10 | 600 | N1H3 | 487.500 | 1 | −20.19734 | −0.005 | 0.0049 |
| VASP | r2scan+rvv10 (spin) | 500 | Al4O6 | 8.514 | 13 | −95.09788 |  | 0.0294 |
| VASP | r2scan+rvv10 | 600 | Al4O6 | 8.441 | 10 | −95.10422 | 0.030 | 0.0027 |
| VASP | r2scan+rvv10 | 600 | Al4O6 | 8.441 | 32 | −95.10554 | 0.064 | 0.0028 |
| VASP | r2scan+rvv10 (spin) | 500 | Al2Te5 | 34.590 | 12 | −142.18861 |  | 0.0304 |
| VASP | r2scan+rvv10 | 600 | Al2Te5 | 32.377 | 9 | −142.28636 | −0.026 | 0.0052 |
| VASP | r2scan+rvv10 | 600 | Al2Te5 | 32.334 | 9 | −142.28648 | 0.012 | 0.0036 |
| VASP | r2scan+rvv10 | 600 | Al2Te5 | 32.334 | 35 | −142.24494 | 0.068 | 0.0494 |
| VASP | r2scan+rvv10 (spin) | 500 | H8N2Te1 | 13.410 | 10 | −73.85736 |  | 0.0138 |
| VASP | r2scan+rvv10 | 600 | H8N2Te1 | 13.144 | 9 | −73.90086 | −0.075 | 0.0288 |
| VASP | r2scan+rvv10 | 600 | H8N2Te1 | 13.144 | 39 | −73.90275 | −0.248 | 0.0293 |
| VASP | r2scan+rvv10 (spin) | 500 | Ta1Te2H1 | 21.571 | 10 | −106.45895 |  | 0.0930 |
| VASP | r2scan+rvv10 | 600 | Ta1Te2H1 | 20.751 | 8 | −106.49204 | −0.122 | 0.0150 |
| VASP | r2scan+rvv10 | 600 | Ta1Te2H1 | 20.751 | 42 | −106.49228 | −0.128 | 0.0239 |
